# The insertion of one atom for S13: RbCu2BO3

Its self-consistent runs, the preliminary ones and those for corrections included. Energies and band edges depend on the cutoff and k-points, and different programs and functionals share no zero
| Program | Functional | Cutoff (eV) | Cell | Å³/atom | k-points | Energy (eV) | Pressure (GPa) | Largest force (eV/Å) |
| --- | --- | --- | --- | --- | --- | --- | --- | --- |
| VASP | r2scan+rvv10 | 600 | Rb4Cu8B4O12 | 16.485 | 5 | −288.80395 | 0.037 | 0.0059 |
| VASP | r2scan+rvv10 | 600 | Rb4Cu8B4O12 | 16.485 | 10 | −288.80153 | −0.004 | 0.0057 |
| VASP | r2scan+rvv10 (spin) | 600 | Rb4Cu8B4O12 | 16.558 | 6 | −288.79847 | −0.048 | 0.0343 |
| VASP | r2scan+rvv10 (spin) | 600 | Rb4Cu8B4O12 | 16.536 | 6 | −288.79914 | 0.046 | 0.0267 |
| VASP | r2scan+rvv10 | 600 | Rb4Cu8B4O12 | 16.558 | 13 | −288.80078 | −0.089 | 0.0384 |

Further known sources of error: the choice of spin order or orbital filling.
